# Phonons of K4B2O5 in DFT: K3CrB2O6

Calculated with VASP (r²SCAN+rVV10) and phonopy.

## The displacements

| Run | Atom | Displacement (Å) | Energy above the undisplaced cell (meV) | Restoring force over displacement (eV/Å²) | Electronic steps |
| --- | --- | --- | --- | --- | --- |
| 1 | B 1 | −0.0040 0.0161 0.0112 | 5.21 | 25.919 | 10 |
| 2 | B 1 | 0.0040 0.0161 −0.0112 | 9.03 | 45.515 | 9 |
| 3 | B 1 | −0.0166 −0.0000 −0.0112 | 8.08 | 39.967 | 10 |
| 4 | O 17 | −0.0040 0.0161 0.0112 | 3.90 | 18.442 | 9 |
| 5 | O 17 | −0.0166 −0.0000 −0.0112 | 3.61 | 17.434 | 10 |
| 6 | O 25 | −0.0040 0.0161 0.0112 | 7.54 | 37.905 | 9 |
| 7 | O 25 | 0.0040 0.0161 −0.0112 | 2.07 | 9.900 | 9 |
| 8 | O 25 | −0.0166 −0.0000 −0.0112 | 2.67 | 12.623 | 10 |
| 9 | O 33 | −0.0040 0.0161 0.0112 | 2.04 | 9.262 | 10 |
| 10 | O 33 | 0.0040 0.0161 −0.0112 | 2.60 | 12.007 | 10 |
| 11 | O 33 | −0.0166 −0.0000 −0.0112 | 6.59 | 33.132 | 9 |
| 12 | K 57 | −0.0040 0.0161 0.0112 | 0.84 | 3.536 | 10 |
| 13 | K 57 | 0.0040 0.0161 −0.0112 | 0.78 | 3.430 | 10 |
| 14 | K 57 | −0.0166 −0.0000 −0.0112 | 0.69 | 3.037 | 10 |
| 15 | K 73 | −0.0040 0.0161 0.0112 | 0.93 | 4.123 | 10 |
| 16 | K 73 | 0.0040 0.0161 −0.0112 | 0.75 | 3.029 | 9 |
| 17 | K 73 | −0.0166 −0.0000 −0.0112 | 0.83 | 3.718 | 10 |
| 18 | B 1 | 0.0040 −0.0161 −0.0112 | 5.40 | 25.869 | 10 |
| 19 | B 1 | −0.0040 −0.0161 0.0112 | 8.87 | 42.806 | 9 |
| 20 | B 1 | 0.0166 0.0000 0.0112 | 8.62 | 42.337 | 9 |
| 21 | O 17 | 0.0040 −0.0161 −0.0112 | 3.93 | 19.445 | 9 |
| 22 | O 25 | 0.0040 −0.0161 −0.0112 | 7.10 | 34.152 | 10 |
| 23 | O 25 | −0.0040 −0.0161 0.0112 | 2.19 | 10.128 | 10 |
| 24 | O 25 | 0.0166 0.0000 0.0112 | 2.63 | 12.602 | 10 |
| 25 | O 33 | 0.0040 −0.0161 −0.0112 | 1.99 | 9.603 | 10 |
| 26 | O 33 | −0.0040 −0.0161 0.0112 | 2.47 | 12.071 | 9 |
| 27 | O 33 | 0.0166 0.0000 0.0112 | 6.37 | 30.508 | 10 |
| 28 | K 57 | 0.0040 −0.0161 −0.0112 | 0.82 | 3.515 | 10 |
| 29 | K 57 | −0.0040 −0.0161 0.0112 | 0.84 | 3.423 | 10 |
| 30 | K 57 | 0.0166 0.0000 0.0112 | 0.78 | 3.081 | 10 |
| 31 | K 73 | 0.0040 −0.0161 −0.0112 | 0.98 | 4.131 | 10 |
| 32 | K 73 | −0.0040 −0.0161 0.0112 | 0.69 | 2.983 | 10 |
| 33 | K 73 | 0.0166 0.0000 0.0112 | 0.90 | 3.662 | 10 |
| 34 | O 17 | 0.0166 0.0000 0.0112 | 3.61 | 17.428 | 9 |

## The run that the report quotes

```
DAV:   3    -0.809268373171E+03    0.98297E-02   -0.25940E-01  1184   0.122E+00    0.160E+00
DAV:   4    -0.809271086351E+03   -0.27132E-02   -0.20204E-02  1176   0.602E-01    0.634E-01
DAV:   5    -0.809271158115E+03   -0.71764E-04   -0.11702E-02  1168   0.254E-01    0.464E-01
DAV:   6    -0.809271628916E+03   -0.47080E-03   -0.31712E-03  1320   0.175E-01    0.245E-01
DAV:   7    -0.809271362242E+03    0.26667E-03   -0.73657E-04  1168   0.869E-02    0.729E-02
DAV:   8    -0.809271308394E+03    0.53848E-04   -0.50843E-04  1168   0.558E-02    0.148E-02
DAV:   9    -0.809271306743E+03    0.16510E-05   -0.22596E-05   864   0.166E-02
   1 F= -.80927131E+03 E0= -.80927131E+03  d E =-.234775E-11
```

```
  FREE ENERGIE OF THE ION-ELECTRON SYSTEM (eV)
  ---------------------------------------------------
  free  energy   TOTEN  =      -809.27130674 eV

  energy  without entropy=     -809.27130674  energy(sigma->0) =     -809.27130674
 POSITION                                       TOTAL-FORCE (eV/Angst)
 -----------------------------------------------------------------------------------
     -4.03250     15.12041     -2.04253        -0.775865      0.284941     -0.373584
     -4.04911      6.10953     -2.05369        -0.007443      0.006956     -0.003068
     -7.60706     10.61497     -8.32393        -0.000012      0.003489     -0.000388
     -9.84519     10.61497     -2.06754        -0.001790      0.006076     -0.002335
     -4.18587      6.10953     -7.35861         0.072867     -0.012659     -0.012819
     -6.42400      6.10953     -1.10222         0.004879      0.007934      0.003403
     -0.62791     10.61497     -1.08836         0.007304      0.001209     -0.000308
     -0.62791      1.60408     -1.08836         0.005205      0.007023      0.002804
     -5.30493      2.90136     -4.23041         0.006247     -0.007505      0.003296
     -5.30493     11.91225     -4.23041         0.000495     -0.002721      0.002820
     -1.74698      7.40681      2.03983         0.006497     -0.001089     -0.001850
      0.49115      7.40681     -4.21656         0.008074     -0.005675      0.004517
     -5.16817     11.91225      1.07451        -0.013701     -0.005727     -0.004296
     -2.93004     11.91225     -5.18188        -0.013066     -0.009874     -0.005133
     -8.72613      7.40681     -5.19574        -0.001102     -0.006591     -0.002820
     -8.72613     16.41769     -5.19574         0.002224     -0.000295      0.002076
     -4.11749      3.57930     -4.70615         0.003215     -0.003784      0.001311
     -4.11749     12.59019     -4.70615         0.006690     -0.002822      0.000874
     -0.55953      8.08475      1.56410        -0.003601     -0.003041      0.001466
      1.67859      8.08475     -4.69229        -0.003192     -0.003053     -0.001242
     -5.23655     14.44247     -1.57795         0.129611      0.031848      0.031642
     -5.23655      5.43158     -1.57795         0.001341      0.001426      0.000399
      0.55953      9.93703     -1.56410        -0.004102      0.003903      0.001112
     -1.67859      9.93703      4.69229        -0.002153      0.000111      0.000135
     -5.32731     10.80074      0.30185         0.005401      0.003336     -0.001482
     -3.08918     10.80074     -5.95454         0.004096      0.005215      0.001625
     -8.88527      6.29530     -5.96840        -0.000933      0.002584      0.000189
     -8.88527     15.30619     -5.96840        -0.005441     -0.001454     -0.006244
     -5.14579      1.78986     -3.45775        -0.001703      0.005154     -0.000431
     -5.14579     10.80074     -3.45775         0.001657      0.001348      0.002180
     -1.58784      6.29530      2.81249        -0.006042     -0.001622      0.004707
      0.65029      6.29530     -3.44390        -0.003097      0.001110     -0.003609
     -6.40521     10.06727     -8.01137        -0.008202     -0.000810     -0.001596
     -8.64334     10.06727     -1.75498        -0.005999     -0.004684     -0.001554
     -2.84726     14.57272     -1.74113         0.461079     -0.179630      0.159851
     -2.84726      5.56183     -1.74113        -0.001222     -0.004259      0.000594
     -1.82976      1.05639     -1.40092         0.005450     -0.006131      0.002006
     -1.82976     10.06727     -1.40092         0.003042     -0.000778      0.000662
     -7.62585      5.56183     -1.41478         0.001895     -0.004315     -0.001256
     -5.38772      5.56183     -7.67117        -0.016569     -0.006423     -0.003504
     -2.94883      7.95450      1.72727         0.005039      0.001056      0.002914
     -0.71070      7.95450     -4.52912         0.003770      0.001546     -0.002711
     -6.50678      3.44906     -4.54297         0.001183      0.004146      0.000658
     -6.50678     12.45995     -4.54297         0.003418     -0.000576     -0.002832
     -7.52428     16.96539     -4.88318        -0.010610      0.002367     -0.005068
     -7.52428      7.95450     -4.88318        -0.006341      0.003953     -0.000159
     -1.72819     12.45995     -4.86932         0.000939      0.007090      0.005900
     -3.96632     12.45995      1.38707         0.004757      0.007051     -0.002280
     -4.20825     16.23192     -2.82635         0.128533     -0.140501      0.163904
     -4.20825      7.22103     -2.82635         0.002815     -0.002169      0.001364
     -7.76620     11.72648     -9.09659        -0.002864      0.001058     -0.000879
    -10.00433     11.72648     -2.84020        -0.000555     -0.002513     -0.001627
     -4.02673      7.22103     -6.58595        -0.010484      0.018182      0.017087
     -6.26486      7.22103     -0.32956         0.000241     -0.003202     -0.002211
     -0.46877     11.72648     -0.31570        -0.004914      0.004240     -0.000848
     -0.46877      2.71559     -0.31570        -0.002442     -0.002443      0.000280
     -4.58735     12.05500     -7.87907        -0.000594      0.000020     -0.002475
     -6.82548     12.05500     -1.62268         0.000583      0.007628     -0.001623
     -1.02940     16.56044     -1.60882         0.007292      0.013441     -0.003418
     -1.02940      7.54956     -1.60882        -0.001047      0.000237     -0.002004
     -3.64762      3.04411     -1.53323         0.000406      0.000008      0.000927
     -3.64762     12.05500     -1.53323        -0.008308     -0.006504      0.001823
     -9.44371      7.54956     -1.54708         0.003596      0.001378      0.003100
     -7.20558      7.54956     -7.80347         0.004342     -0.000581      0.002989
     -4.76669      5.96678      1.59497        -0.007418      0.003851     -0.003730
     -2.52856      5.96678     -4.66142        -0.005988     -0.000805      0.002498
     -8.32464      1.46133     -4.67528         0.002596     -0.001010      0.002642
     -8.32464     10.47222     -4.67528         0.002472     -0.000800      0.003112
     -5.70642     14.97766     -4.75087         0.006796      0.001336      0.016874
     -5.70642      5.96678     -4.75087         0.000549     -0.000696     -0.005044
      0.08967     10.47222     -4.73702        -0.000917     -0.001267     -0.003150
     -2.14846     10.47222      1.51937        -0.001797     -0.002022     -0.000910
     -7.60053      9.31625      0.52423        -0.002189     -0.001241      0.002890
     -5.36240      9.31625     -5.73216        -0.001885     -0.002314     -0.000311
     -1.80444      4.81081      0.53808        -0.002170     -0.000475     -0.000896
     -1.80444     13.82170      0.53808         0.002697     -0.005164      0.014192
     -5.11070      9.31625      2.57625        -0.000422     -0.000026     -0.001397
     -2.87258      9.31625     -3.68013         0.001474     -0.001672     -0.002458
     -8.66866      4.81081     -3.69399         0.005104     -0.000655     -0.001388
     -8.66866     13.82170     -3.69399         0.007693      0.000156      0.002783
     -1.75351      8.70552     -6.80833        -0.006209      0.010875     -0.000600
     -3.99164      8.70552     -0.55194         0.001395     -0.000264     -0.000483
     -7.54960     13.21097     -6.82218         0.006476      0.000520      0.001006
     -7.54960      4.20008     -6.82218         0.005776      0.001468     -0.001086
     -4.24334      8.70552     -8.86035         0.004075     -0.007961      0.002430
     -6.48146      8.70552     -2.60397        -0.002821      0.000606      0.000901
     -0.68538     13.21097     -2.59011         0.007311     -0.006213     -0.002996
     -0.68538      4.20008     -2.59011        -0.003388      0.000140      0.002161
 -----------------------------------------------------------------------------------
    total drift:                               -0.000054     -0.000531      0.000090
```

## Frequencies at the wave vectors that the supercell holds, in THz

(0.500, 0.000, 0.500): 1.27 1.62 1.96 2.08 2.30 2.45 2.59 2.72 3.04 3.19 3.31 3.46 3.55 3.65 3.76 3.97 4.02 4.13 4.35 4.52 4.57 4.65 4.83 4.91 4.97 5.36 5.55 5.58 5.84 5.88 6.28 6.34 6.43 6.51 6.52 6.61 6.87 7.03 7.04 7.39 7.83 8.08 12.74 12.90 14.83 14.90 17.56 17.58 17.89 18.22 22.54 22.63 22.67 22.73 24.22 24.23 28.44 28.46 31.55 32.43 35.90 36.06 39.27 39.74 40.34 40.49

(0.000, 0.500, 0.500): 1.53 1.62 1.99 2.29 2.41 2.45 2.67 2.82 2.91 2.96 3.08 3.22 3.54 3.62 3.85 4.06 4.13 4.20 4.25 4.47 4.52 4.72 4.73 4.86 5.13 5.14 5.26 5.51 5.77 5.90 6.07 6.22 6.33 6.67 6.71 6.87 6.92 6.93 7.06 7.22 7.90 8.20 12.97 12.98 14.77 14.98 17.57 17.58 17.92 18.00 22.55 22.59 22.60 22.81 24.22 24.34 28.42 28.45 31.55 32.24 35.68 36.25 39.16 39.82 40.15 41.86
